# Excerpts of the magnetic runs: MgTiH2N (part 2 of 2)

These runs are our DFT code's, and start from VASP's structure. Unless another functional is named they are based on r²SCAN, with a Hubbard U where the polymorph has one.

The nominal charges in MgTiH2N are Mg +2, Ti +3, H -1 and N -3.

Peaks in that Monte Carlo, polymorph S81
spins  peak of m's variance (K)  maximum of smoothed C (K)  its height (k_B a spin)
336    4.36                      29.9                       1.50
1344   16.15                     29.9                       1.50
3360   16.36                     32.1                       1.66
peak of m's variance for 8 sets of couplings drawn from the fit's errors, each cooled through half as many temperatures, 336 spins (K): 20.43, 10.96, 13.98, 25.42, 7.66, 10.4, 6.94, 10.57
their standard deviation (K): 6.46
m at the lowest temperature (2 K), from the smallest cell to the largest: 0.625, 0.575, 0.572
the largest cell's strongest wavevector at the 18 temperatures below the peak: 0 0 0.25 at 13; 0 0 0.5 at 3; 0 0 0 at 2
its highest m there: 0.662, too low to establish an order with one wavevector

The lowest order after its own relaxation in r²SCAN+U+D4, polymorph S81. A supercell has its own k-mesh, so this energy doesn't compare with the primitive cell's
state         atoms  volume (Å³ an atom)  space group  E (eV)        gap (eV)  moments (μB)
lowest order  80     10.211               P1           -77575.66387  1.429     Ti |m| 0.02 to 1.07



Our DFT code, the lowest of the runs with spin–orbit coupling, polymorph S81. Fully relativistic potentials give this energy a zero of its own.
  R²SCAN+U gives a shell that isn't half full too little orbital moment, in an f shell by several times, so its orbital and total
  moments here are unreliable
Magnetization: |M| = 0.0000 μB,  M = (+0.0000, +0.0000, +0.0000) μB
E sigma→0 (E₀):  -77555.148316 eV
--- Hubbard shell moments (per corrected site; Tr N in electrons; μ in μ_B) ---
  shell 0 (Ti): Tr N=2.5711  μ_S=(+0.0005, +0.7250, +0.7247)  μ_L=(+0.0003, -0.0068, -0.0122)  μ=(+0.0007, +0.7182, +0.7126)
  shell 1 (Ti): Tr N=2.4489  μ_S=(+0.0001, +0.6627, +0.6629)  μ_L=(-0.0007, -0.0083, -0.0082)  μ=(-0.0005, +0.6544, +0.6547)
  shell 2 (Ti): Tr N=2.7561  μ_S=(-0.0003, +1.2543, +1.2544)  μ_L=(-0.0001, -0.0128, -0.0144)  μ=(-0.0004, +1.2415, +1.2399)
  shell 3 (Ti): Tr N=2.3176  μ_S=(-0.0000, -0.0032, -0.0032)  μ_L=(-0.0004, +0.0004, +0.0009)  μ=(-0.0004, -0.0028, -0.0023)
  shell 4 (Ti): Tr N=2.7784  μ_S=(+0.0001, +1.1424, +1.1426)  μ_L=(+0.0015, -0.0109, -0.0140)  μ=(+0.0016, +1.1315, +1.1286)
  (the other shells' lines are left out)

Our DFT code, high-frequency dielectric response in HSE06, polymorph S81
The run gave no tensor, so it sets no share of exact exchange, and the final method is HSE06+D4.


Our DFT code, HSE06+D4, polymorph S81: the lowest order once more, with slower mixing and whole bands filled, since none of the final hybrid runs ended in it. It is on the structure that r²SCAN+U+D4 relaxed, at 500 eV and on a 2×2×1 k-mesh
Crystal: 80 atoms, lattice volume = 816.861 Å³
Magnetization: 0.0000 μB (232.0000 up, 232.0000 down)
Absolute magnetization: 5.3842 μB (∫|ρ↑−ρ↓|, with the PAW one-centre terms)
E sigma→0 (E₀):  -77493.281248 eV
gap on that mesh (eV): 0.209
element  moment in r²SCAN+U (μB)  in HSE06 (μB)
Ti       +0.59                    +0.17
Ti       +0.69                    +0.29
Ti       +1.07                    +0.47
Ti       +0.63                    +0.27
Ti       -0.69                    -0.07
Ti       -0.61                    +0.02
Ti       -0.68                    +0.08
Ti       -0.59                    -0.17
Ti       -0.69                    -0.29
Ti       -1.07                    -0.47
Ti       -0.63                    -0.27
Ti       +0.69                    +0.07
Ti       +0.61                    -0.02
Ti       +0.68                    -0.08
runs in which some moments turned over or changed size, to under a third, and which so ended in another state than they started in: this one

Starting structure, polymorph S94, as r²SCAN+rVV10 relaxed it
atoms  volume (Å³ an atom)
40     9.543

Our DFT code, linear response in r²SCAN+U, polymorph S94, in a first state, with U in = Ti 4.0 eV, cell repeated 2×1×1
Crystal: 80 atoms, lattice volume = 763.441 Å³
Ti (atom 32 and its equivalents): n₀ = 2.7154, χ₀ = -0.4368 eV⁻¹, χ = -0.1573 eV⁻¹, U = 4.069 eV
Ti (atom 33 and its equivalents): n₀ = 2.5026, χ₀ = -0.5287 eV⁻¹, χ = -0.1492 eV⁻¹, U = 4.757 eV
Ti (atom 34 and its equivalents): n₀ = 2.8519, χ₀ = -0.7187 eV⁻¹, χ = -0.1737 eV⁻¹, U = 4.270 eV
Ti (atom 35 and its equivalents): n₀ = 2.4364, χ₀ = -0.5513 eV⁻¹, χ = -0.1551 eV⁻¹, U = 4.627 eV
Ti (atom 36 and its equivalents): n₀ = 2.7155, χ₀ = -0.4380 eV⁻¹, χ = -0.1574 eV⁻¹, U = 4.070 eV
Ti (atom 37 and its equivalents): n₀ = 2.5049, χ₀ = -0.5114 eV⁻¹, χ = -0.1484 eV⁻¹, U = 4.738 eV
Ti (atom 38 and its equivalents): n₀ = 2.8700, χ₀ = -0.4837 eV⁻¹, χ = -0.1574 eV⁻¹, U = 4.294 eV
Ti (atom 39 and its equivalents): n₀ = 2.4306, χ₀ = -0.5408 eV⁻¹, χ = -0.1538 eV⁻¹, U = 4.650 eV

Our DFT code, linear response in r²SCAN+U, polymorph S94, in the lowest state of the search below, with U in = Ti 4.43 eV, cell repeated 2×1×1
Crystal: 80 atoms, lattice volume = 763.441 Å³
Ti (atom 32 and its equivalents): n₀ = 2.6937, χ₀ = -0.4207 eV⁻¹, χ = -0.1560 eV⁻¹, U = 4.035 eV
Ti (atom 33 and its equivalents): n₀ = 2.5097, χ₀ = -0.3194 eV⁻¹, χ = -0.1369 eV⁻¹, U = 4.172 eV
Ti (atom 34 and its equivalents): n₀ = 2.9011, χ₀ = -0.3896 eV⁻¹, χ = -0.1482 eV⁻¹, U = 4.183 eV
Ti (atom 35 and its equivalents): n₀ = 2.4109, χ₀ = -0.5454 eV⁻¹, χ = -0.1554 eV⁻¹, U = 4.597 eV
Ti (atom 36 and its equivalents): n₀ = 2.6789, χ₀ = -0.4031 eV⁻¹, χ = -0.1537 eV⁻¹, U = 4.024 eV
Ti (atom 37 and its equivalents): n₀ = 2.5069, χ₀ = -0.3499 eV⁻¹, χ = -0.1396 eV⁻¹, U = 4.297 eV
Ti (atom 38 and its equivalents): n₀ = 2.7269, χ₀ = -0.4252 eV⁻¹, χ = -0.1579 eV⁻¹, U = 3.979 eV
Ti (atom 39 and its equivalents): n₀ = 2.4121, χ₀ = -0.5346 eV⁻¹, χ = -0.1549 eV⁻¹, U = 4.581 eV



Occupation-matrix control in r²SCAN+U, polymorph S94, Ti with 1 electrons on six of the cell's eight Ti ions, over which the whole cell's energy is shared, while the others start as they last ended: 5 of 5 starts converged (the shell has 5 high-spin fillings), and the lowest 5 are listed
start            above lowest (eV an ion)  gap (eV)  moments (μB)
↑ xz, ↓ none     0.0000                    0.91      Ti |m| 0.06 to 0.89
↑ yz, ↓ none     0.0561                    0.60      Ti |m| 0.09 to 0.86
↑ x2-y2, ↓ none  0.0759                    0.80      Ti |m| 0.01 to 0.91
↑ xy, ↓ none     0.1115                    0.00      Ti |m| 0.04 to 0.86
↑ z2, ↓ none     0.1153                    0.00      Ti |m| 0.11 to 0.93

Occupation-matrix control in r²SCAN+U, polymorph S94, Ti with 0 electrons on two of the cell's eight Ti ions, over which the whole cell's energy is shared, while the others start as they last ended: 1 of 1 starts converged (the shell has 1 high-spin filling), and the lowest 1 are listed. Heights are counted from the state that the search began with, which lies below them all
start           above lowest (eV an ion)  gap (eV)  moments (μB)
↑ none, ↓ none  0.2886                    0.00      Ti |m| 0.03 to 0.90

The routes to the ground state at that U, polymorph S94. Each is named for its start, which the run is free to leave. The fillings tried have the nominal charge's count of electrons, or one within an electron of it. Where none of them beat the state that the search began with, an element's lowest filling is that state's
route                          E (eV)         gap (eV)  moments (μB)
lowest of all                  -38782.46844   0.914     Ti -0.84,+0.62,+0.89,+0.07,+0.58,+0.62,-0.52,+0.06
each element's lowest filling  -38781.57117   0.0       Ti +0.93,-0.02,+0.95,-0.16,+0.66,+0.67,+0.61,-0.15
Our code's search              -38782.23265   0.834     Ti -0.87,-0.04,+0.85,-0.06,+0.53,+0.63,-0.80,-0.06
U-ramping                      not converged            none

Unlike fillings after relaxation of the cell and atoms in r²SCAN+U+D4, polymorph S94. The spin orders are calculated on filling 2
state      atoms  volume (Å³ an atom)  space group  E (eV)        gap (eV)  moments (μB)
filling 1  40     10.323               P1           -38786.40691  0.903     Ti +1.10,+0.73,+1.09,+0.06,+0.68,+0.71,+0.69,+0.06
filling 2  40     10.367               Pm           -38786.61143  1.118     Ti +0.68,+0.72,+1.11,+0.06,+0.68,+0.72,+1.11,+0.06

The same in HSE06+D4, polymorph S94
state      E (eV)        gap (eV)  moments (μB)
filling 2  -38745.70478  0.0       Ti -0.20,+0.12,+0.67,+0.04,-0.13,+0.57,+0.67,+0.07
filling 1  -38746.16446  0.0       Ti -0.21,+0.38,+0.45,+0.08,-0.04,+0.22,+0.10,+0.05

The primitive cell to which the supercells and wavevectors below refer, and its spins, polymorph S94
a =   5.3596  -0.0012  -0.0022  (Å; length 5.360)
b =  -0.0014   6.1301  -0.0042  (Å; length 6.130)
c =  -1.4300  -0.0081  12.6224  (Å; length 12.703)
element  fractional position   moment (μB)
Ti       0.3527 0.2500 0.0693  +0.68
Ti       0.9681 0.2524 0.8710  +0.72
Ti       0.8572 0.5011 0.0764  +1.11
Ti       0.3531 0.7498 0.0700  +0.68
Ti       0.9680 0.7501 0.8711  +0.72
Ti       0.8544 0.0014 0.0774  +1.11

Collinear spin orders in r²SCAN+U, polymorph S94: the lowest 14 of 18, each against parallel spins in its own supercell (rows of the matrix on the primitive cell)
supercell    spins         above parallel (meV a primitive cell)  gap (eV)
100/010/001  uuduud        -536.403                               1.75
100/010/001  ududud        -531.663                               1.58
100/010/001  uuuddd        -513.815                               1.62
100/011/002  uuudddddduuu  -496.063                               1.71
200/010/001  uuduuddduddu  -486.766                               1.64
110/020/001  uduudududdud  -471.833                               1.78
100/011/002  udududdududu  -469.011                               1.57
100/011/002  udududduuudu  -455.374                               1.48
100/010/001  uddudd        -357.058                               0.89
100/010/001  ududuu        -338.565                               1.38
101/010/002  uuuuuudddddd  -338.033                               1.46
200/010/001  uduudududdud  -337.983                               1.45
100/011/002  uuuudddddduu  -334.011                               1.67
110/020/001  uuuuuudddddd  -317.628                               1.67

The order that is called the lowest from here on, polymorph S94
uuduud in 100/010/001

Orders of polymorph S94 that are left out of that ranking and of the fit
supercell    spins         above parallel (meV a primitive cell)  why
100/011/002  uduudududdud  -225.655                               A shell's filling changed, in it or in its cell's parallel start.
110/020/001  udududdududu  -467.043                               A shell's filling changed, in it or in its cell's parallel start.
200/010/001  uuudddddduuu  -513.506                               A shell's filling changed, in it or in its cell's parallel start.
200/010/001  udududdududu  -508.137                               A shell's filling changed, in it or in its cell's parallel start.
110/020/001  uuudddddduuu  -464.411                               A shell's filling changed, in it or in its cell's parallel start.
101/010/002  udududdududu  -513.522                               A shell's filling changed, in it or in its cell's parallel start.
101/010/002  uuudddddduuu  -508.156                               A shell's filling changed, in it or in its cell's parallel start.
110/020/001  udududduuudu  -449.849                               A shell's filling changed, in it or in its cell's parallel start.
100/010/002  uuuddddduuud  -522.970                               A shell's filling changed, in it or in its cell's parallel start.
101/010/002  ududududdduu  -512.529                               A shell's filling changed, in it or in its cell's parallel start.
101/010/002  udududduuudd  -518.456                               A shell's filling changed, in it or in its cell's parallel start.
200/010/001  uuuddddduuud  -518.436                               A shell's filling changed, in it or in its cell's parallel start.







The lowest order after its own relaxation in r²SCAN+U+D4, polymorph S94
state         atoms  volume (Å³ an atom)  space group  E (eV)        gap (eV)  moments (μB)
lowest order  40     10.26                Pm           -38787.19222  1.721     Ti +0.58,+0.68,-1.06,+0.03,+0.58,+0.69,-1.08,+0.03


Our DFT code, the lowest of the runs with spin–orbit coupling, polymorph S94. Fully relativistic potentials give this energy a zero of its own.
  R²SCAN+U gives a shell that isn't half full too little orbital moment, in an f shell by several times, so its orbital and total
  moments here are unreliable
Magnetization: |M| = 0.0005 μB,  M = (-0.0002, +0.0004, +0.0001) μB
E sigma→0 (E₀):  -38777.428261 eV
--- Hubbard shell moments (per corrected site; Tr N in electrons; μ in μ_B) ---
  shell 0 (Ti): Tr N=2.5486  μ_S=(+0.9174, +0.0772, -0.1268)  μ_L=(-0.0044, -0.0006, +0.0059)  μ=(+0.9130, +0.0766, -0.1209)
  shell 1 (Ti): Tr N=2.4313  μ_S=(+0.9170, +0.0771, -0.1268)  μ_L=(-0.0151, -0.0013, -0.0001)  μ=(+0.9019, +0.0758, -0.1270)
  shell 2 (Ti): Tr N=2.7646  μ_S=(-1.7746, -0.1492, +0.2454)  μ_L=(+0.0178, +0.0016, -0.0006)  μ=(-1.7568, -0.1475, +0.2448)
  shell 3 (Ti): Tr N=2.3034  μ_S=(+0.0386, +0.0032, -0.0054)  μ_L=(-0.0001, -0.0000, -0.0001)  μ=(+0.0385, +0.0032, -0.0055)
  shell 4 (Ti): Tr N=2.5491  μ_S=(+0.9156, +0.0771, -0.1265)  μ_L=(-0.0046, +0.0010, +0.0056)  μ=(+0.9111, +0.0782, -0.1209)
  (the other shells' lines are left out)



Our DFT code, high-frequency dielectric response in HSE06, polymorph S94
The run left the spins that it started with, so it sets no share of exact exchange, and the final method is HSE06+D4.


Our DFT code, HSE06+D4, polymorph S94: the lowest order once more, with slower mixing and whole bands filled, since none of the final hybrid runs ended in it. It is on the structure that r²SCAN+U+D4 relaxed, at 500 eV and on a 2×2×1 k-mesh
Crystal: 40 atoms, lattice volume = 410.402 Å³
Magnetization: 0.0000 μB (116.0000 up, 116.0000 down)
Absolute magnetization: 1.7777 μB (∫|ρ↑−ρ↓|, with the PAW one-centre terms)
E sigma→0 (E₀):  -38746.657425 eV
gap on that mesh (eV): 0.561
element  moment in r²SCAN+U (μB)  in HSE06 (μB)
Ti       +0.58                    +0.15
Ti       +0.68                    +0.15
Ti       -1.06                    -0.07
Ti       +0.58                    +0.07
Ti       +0.69                    -0.10
Ti       -1.08                    -0.28
runs in which some moments turned over or changed size, to under a third, and which so ended in another state than they started in: this one
